# Inelastic neutron scattering: Li20Zr2Ti, polymorph S5

Li20Zr2Ti is treated as an alloy, with no charges.

Inelastic neutron scattering of polymorph S5: peaks of a powder's coherent one-phonon spectrum at 20 K, from the learned potential's phonons, averaged over Q from 2 to 10 1/Å
A peak is a bin, 0.53 meV wide, that stands over three combined standard errors above the dip between it and any higher one. The search starts after the first bin that lies wholly above 0.1 THz, and at most the ten highest are listed.
| Energy (meV) | THz | S (fm² per meV and atom) | Standard error of S over ten batches of directions |
| --- | --- | --- | --- |
| 9.9 | 2.39 | 0.0452 | ±0.0015 |
| 11.5 | 2.77 | 0.0463 | ±0.0019 |
| 20.6 | 4.97 | 0.0498 | ±0.0010 |
| 37.6 | 9.10 | 0.0354 | ±0.0014 |
| 39.2 | 9.49 | 0.0326 | ±0.0010 |

Limits and warnings
The bars cover the sampling alone. Incoherent scattering, absorption, scattering by several phonons and the modes' widths are left out, as is which Q and E an instrument can reach.
For Li in S5 44% of the rms force isn't harmonic at 600 K, so that element's motion is rough from there.

Wall time and hardware
The phonons, the pair distributions and the neutron spectra together, in the learned potential, for S5 (46 atoms in the cell): 124 s on one H100 and 20 CPU cores, both shared with up to five other calculations.
